# A pull to the peak of the stress for V: AcV9Sn2

Its self-consistent runs, the preliminary ones and those for corrections included. Energies and band edges depend on the cutoff and k-points, and different programs and functionals share no zero
| Program | Functional | Cutoff (eV) | Cell | Å³/atom | k-points | Energy (eV) | Pressure (GPa) | Largest force (eV/Å) |
| --- | --- | --- | --- | --- | --- | --- | --- | --- |
| Our DFT code | r2scan+rvv10 | 500 | V1 | 13.157 | 220 | −2916.32628 | 0.006 | 0.0000 |
| Our DFT code | r2scan+rvv10 | 500 | V1 | 13.164 | 511 | −2916.32655 | 0.002 | 0.0000 |
| Our DFT code | r2scan+rvv10 | 500 | V1 | 13.221 | 2176 | −2916.32540 | −0.859 | 0.0000 |
| Our DFT code | r2scan+rvv10 | 500 | V1 | 13.410 | 2176 | −2916.32318 | −3.538 | 0.0000 |
| Our DFT code | r2scan+rvv10 | 500 | V1 | 13.203 | 2176 | −2916.32542 | −0.590 | 0.0000 |
| Our DFT code | r2scan+rvv10 | 500 | V1 | 13.312 | 2176 | −2916.31491 | −1.885 | 0.0000 |
| Our DFT code | r2scan+rvv10 | 500 | V1 | 13.334 | 2176 | −2916.31493 | −2.210 | 0.0000 |
| Our DFT code | r2scan+rvv10 | 500 | V1 | 13.489 | 2176 | −2916.28576 | −3.657 | 0.0000 |
| Our DFT code | r2scan+rvv10 | 500 | V1 | 13.508 | 2176 | −2916.28577 | −3.930 | 0.0000 |
| Our DFT code | r2scan+rvv10 | 500 | V1 | 13.662 | 2176 | −2916.24271 | −4.905 | 0.0000 |
| Our DFT code | r2scan+rvv10 | 500 | V1 | 13.692 | 2176 | −2916.24274 | −5.319 | 0.0000 |
| Our DFT code | r2scan+rvv10 | 500 | V1 | 13.858 | 2176 | −2916.19066 | −6.186 | 0.0000 |
| Our DFT code | r2scan+rvv10 | 500 | V1 | 13.849 | 2176 | −2916.19066 | −6.072 | 0.0000 |
| Our DFT code | r2scan+rvv10 | 500 | V1 | 13.986 | 2176 | −2916.13704 | −6.550 | 0.0000 |
| Our DFT code | r2scan+rvv10 | 500 | V1 | 13.936 | 2176 | −2916.13718 | −5.896 | 0.0000 |
| Our DFT code | r2scan+rvv10 | 500 | V1 | 13.773 | 2176 | −2916.21739 | −5.736 | 0.0000 |
| Our DFT code | r2scan+rvv10 | 500 | V1 | 13.895 | 2176 | −2916.16355 | −6.010 | 0.0000 |
| Our DFT code | r2scan+rvv10 | 500 | V1 | 13.916 | 2176 | −2916.15017 | −5.958 | 0.0000 |
